# Powder patterns and thermal motion: TiMn2Se4O2, polymorph F2

DFT here is VASP in r²SCAN+rVV10.

The nominal charges in TiMn2Se4O2 are Ti +4, Mn +4, Se -2 and O -2.

Conventional cell of polymorph F2 at 300 K, from DFT's static cell and the learned potential's expansion by zero-point and thermal motion together
Polymorph F2's values are those of ordering F2-1 (P2_1, 54 atoms) alone. It stands for 100% of the weight at 300 K, which is its own and that of any other orderings that weren't calculated and are assigned to it. It is periodic, so disorder among the sites isn't included.
| Space group | a (Å) | b | c | α (°) | β | γ |
| --- | --- | --- | --- | --- | --- | --- |
| P2_1 | 7.043 | 5.207 | 27.383 | 90.0 | 93.3 | 90.0 |

Its highest X-ray peaks from 2θ = 3.1° to 70°, simulated for a wavelength of 1.5406 Å and lines 0.12° wide, each given by the reflection that adds the most at its top, and how far the learned potential's own cell would shift that
| h k l | d (Å) | 2θ (°) | Peak's height (highest = 100) | Shift in 2θ (°) |
| --- | --- | --- | --- | --- |
| 1 1 5 | 3.269 | 27.26 | 62 | 0.05 |
| 0 0 9 | 3.037 | 29.38 | 44 | −0.03 |
| 2 1 1 | 2.882 | 31.00 | 43 | 0.07 |
| 2 1 4 | 2.635 | 34.00 | 52 | 0.08 |
| 2 1 −5 | 2.624 | 34.14 | 100 | 0.00 |
| 0 2 6 | 2.260 | 39.85 | 27 | 0.05 |

Mean square displacements in F2 at 300 K, in the learned potential (Å²)
| O | Ti | Mn | Se |
| --- | --- | --- | --- |
| 0.0103 | 0.0067 | 0.0124 | 0.0101 |

Limits and warnings
Texture, absorption, anomalous scattering and diffuse scattering are left out.
Each ordering is periodic, so lines that come only from its order would be weaker, broader or absent in a disordered sample.
The neutron pattern is the nuclei's alone, with no magnetic lines.
For Mn in F2 46% of the rms force isn't harmonic at 600 K, so that element's motion is rough from there.
No separate long-range electric term is added to the phonons, so the splitting of longitudinal from transverse optical modes is missing at Γ and rough near it.
Fluorescence from Mn would raise the background at this wavelength (copper Kα₁).
